# A search for the first reaction for S1: LiGaPdI4

Its self-consistent runs, the preliminary ones and those for corrections included. Energies and band edges depend on the cutoff and k-points, and different programs and functionals share no zero
| Program | Functional | Cutoff (eV) | Cell | Å³/atom | k-points | Energy (eV) | Pressure (GPa) | Largest force (eV/Å) |
| --- | --- | --- | --- | --- | --- | --- | --- | --- |
| VASP | r2scan+rvv10 (spin) | 500 | Ga4Pd8 | 14.585 | 12 | −220.20502 |  | 0.1145 |
| VASP | r2scan+rvv10 | 600 | Ga4Pd8 | 14.441 | 16 | −220.30034 | 0.067 | 0.0079 |
| VASP | r2scan+rvv10 (spin) | 500 | Ga4Pd8 | 14.441 | 36 | −220.22073 |  | 0.0338 |
| VASP | r2scan+rvv10 | 500 | Ga4Pd8 | 14.441 | 36 | −220.22073 |  | 0.0338 |
| VASP | r2scan+rvv10 | 600 | Ga4Pd8 | 14.441 | 60 | −220.30290 | −0.013 | 0.0335 |
| VASP | r2scan+rvv10 (spin) | 500 | Li1I1 | 26.575 | 10 | −31.13830 |  | 0.0000 |
| VASP | r2scan+rvv10 | 600 | Li1I1 | 26.802 | 8 | −31.13117 | −0.007 | 0.0000 |
| VASP | r2scan+rvv10 | 600 | Li1I1 | 26.802 | 20 | −31.14551 | −0.154 | 0.0000 |
| VASP | r2scan+rvv10 (spin) | 500 | Li4Ga4I16 | 39.202 | 5 | −469.68054 |  | 0.0755 |
| VASP | r2scan+rvv10 | 600 | Li4Ga4I16 | 36.425 | 3 | −469.87655 | −0.031 | 0.0133 |
| VASP | r2scan+rvv10 | 600 | Li4Ga4I16 | 36.425 | 11 | −469.93204 | −0.075 | 0.0184 |
| VASP | r2scan+rvv10 (spin) | 500 | Ga4Pd4Pt4 | 14.776 | 12 | −340.07641 |  | 0.0764 |
| VASP | r2scan+rvv10 | 600 | Ga4Pd4Pt4 | 14.633 | 16 | −340.18105 | 0.042 | 0.0082 |
| VASP | r2scan+rvv10 (spin) | 500 | Ga4Pd4Pt4 | 14.633 | 36 | −340.10720 |  | 0.0460 |
| VASP | r2scan+rvv10 | 500 | Ga4Pd4Pt4 | 14.633 | 36 | −340.10719 |  | 0.0501 |
| VASP | r2scan+rvv10 | 600 | Ga4Pd4Pt4 | 14.633 | 60 | −340.18509 | 0.003 | 0.0502 |
| VASP | r2scan+rvv10 (spin) | 500 | Ga4Pt6Pd2 | 14.852 | 12 | −399.70205 |  | 0.1301 |
| VASP | r2scan+rvv10 | 600 | Ga4Pt6Pd2 | 14.688 | 16 | −399.79044 | 0.079 | 0.0083 |
| VASP | r2scan+rvv10 (spin) | 500 | Ga4Pt6Pd2 | 14.688 | 36 | −399.73954 |  | 0.0515 |
| VASP | r2scan+rvv10 | 500 | Ga4Pt6Pd2 | 14.688 | 36 | −399.73954 |  | 0.0514 |
| VASP | r2scan+rvv10 | 600 | Ga4Pt6Pd2 | 14.688 | 60 | −399.79623 | 0.039 | 0.0506 |
